# A shear to the peak of the stress for Re: CoRe6Au

Its self-consistent runs, the preliminary ones and those for corrections included. Energies and band edges depend on the cutoff and k-points, and different programs and functionals share no zero
| Program | Functional | Cutoff (eV) | Cell | Å³/atom | k-points | Energy (eV) | Pressure (GPa) | Largest force (eV/Å) |
| --- | --- | --- | --- | --- | --- | --- | --- | --- |
| Our DFT code | r2scan+rvv10 | 500 | Re2 | 14.593 | 222 | −21756.05144 | 0.007 | 0.0000 |
| Our DFT code | r2scan+rvv10 | 500 | Re2 | 14.595 | 488 | −21756.05272 | 0.002 | 0.0000 |
| Our DFT code | r2scan+rvv10 | 500 | Re2 | 14.595 | 3856 | −21756.04949 | 0.042 | 0.0002 |
| Our DFT code | r2scan+rvv10 | 500 | Re2 | 14.741 | 3856 | −21756.04357 | −3.804 | 0.0006 |
| Our DFT code | r2scan+rvv10 | 500 | Re2 | 14.741 | 3856 | −21756.04319 | −3.779 | 0.0003 |
| Our DFT code | r2scan+rvv10 | 500 | Re2 | 14.741 | 3856 | −21756.04363 | −3.802 | 0.0001 |
| Our DFT code | r2scan+rvv10 | 500 | Re2 | 14.597 | 3856 | −21756.04949 | −0.002 | 0.0006 |
| Our DFT code | r2scan+rvv10 | 500 | Re2 | 14.601 | 3856 | −21756.01152 | 0.301 | 0.0000 |
| Our DFT code | r2scan+rvv10 | 500 | Re2 | 14.611 | 3856 | −21756.01201 | 0.013 | 0.0000 |
| Our DFT code | r2scan+rvv10 | 500 | Re2 | 14.631 | 3856 | −21755.91045 | 0.749 | 0.0044 |
| Our DFT code | r2scan+rvv10 | 500 | Re2 | 14.655 | 3856 | −21755.91313 | 0.026 | 0.0004 |
| Our DFT code | r2scan+rvv10 | 500 | Re2 | 14.656 | 3856 | −21755.91326 | −0.006 | 0.0049 |
| Our DFT code | r2scan+rvv10 | 500 | Re2 | 14.697 | 3856 | −21755.79030 | 0.276 | 0.0081 |
| Our DFT code | r2scan+rvv10 | 500 | Re2 | 14.703 | 3856 | −21755.79020 | 0.076 | 0.0071 |
| Our DFT code | r2scan+rvv10 | 500 | Re2 | 14.706 | 3856 | −21755.79037 | −0.012 | 0.0093 |
| Our DFT code | r2scan+rvv10 | 500 | Re2 | 14.750 | 3856 | −21755.66309 | −0.150 | 0.0058 |
| Our DFT code | r2scan+rvv10 | 500 | Re2 | 14.743 | 3856 | −21755.66369 | −0.002 | 0.0028 |
| Our DFT code | r2scan+rvv10 | 500 | Re2 | 14.742 | 3856 | −21755.66383 | 0.017 | 0.0010 |
| Our DFT code | r2scan+rvv10 | 500 | Re2 | 14.682 | 3856 | −21755.85355 | −0.034 | 0.0010 |
| Our DFT code | r2scan+rvv10 | 500 | Re2 | 14.694 | 3856 | −21755.82242 | −0.028 | 0.0033 |
